# A swap for F1-1: RbMg2Tl4HgI10

Its self-consistent runs, the preliminary ones and those for corrections included. Energies and band edges depend on the cutoff and k-points, and different programs and functionals share no zero. A gap that is reported also takes in k-points off these meshes
| Program | Functional | Cutoff (eV) | Cell | Å³/atom | k-points | Energy (eV) | Band edges on its mesh (eV) | Pressure (GPa) | Largest force (eV/Å) |
| --- | --- | --- | --- | --- | --- | --- | --- | --- | --- |
| Our DFT code | r2scan+rvv10 | 500 | Rb2Tl8Mg4Hg2I20 | 39.018 | 6 | −284101.50710 | 4.5146 6.9727 | −0.173 | 0.0614 |
| Our DFT code | r2scan+rvv10 | 500 | Rb2Tl8Mg4Hg2I20 | 38.519 | 6 | −284101.53074 | 4.6531 7.0855 | −0.000 | 0.0015 |
| Our DFT code | r2scan+rvv10 | 500 | Rb2Tl8Mg4Hg2I20 | 38.519 | 15 | −284101.53538 | 4.6489 7.1018 | −0.003 | 0.0018 |
| Our DFT code | r2scan+rvv10 | 500 | Tl16Rb4Mg8Hg4I40 | 38.519 | 3 | −568203.00744 | 4.6576 7.1792 | 0.031 | 0.0232 |
| Our DFT code | r2scan+rvv10 (spin) | 500 | Tl16Rb4Mg8Hg4I40 | 38.519 | 3 | −568203.00744 | 4.6576 7.1792 | 0.031 | 0.0232 |
| Our DFT code | r2scan+rvv10 | 500 | Tl16Rb4Mg8Hg4I40 | 38.519 | 3 | −568203.00516 | 4.6566 7.1755 | 0.033 | 0.0214 |
| Our DFT code | r2scan+rvv10 (spin) | 500 | Tl16Rb4Mg8Hg4I40 | 38.519 | 3 | −568203.00516 | 4.6566 7.1756 | 0.033 | 0.0214 |
| Our DFT code | r2scan+rvv10 | 500 | Rb4Tl16Mg8Hg4I40 | 38.519 | 3 | −568202.97865 | 4.6774 7.1073 | 0.020 | 0.0039 |
| Our DFT code | r2scan+rvv10 (spin) | 500 | Rb4Tl16Mg8Hg4I40 | 38.519 | 3 | −568202.97865 | 4.6774 7.1073 | 0.020 | 0.0039 |
| Our DFT code | r2scan+rvv10 | 500 | Rb2Tl8Mg4Hg2I20 | 38.519 | 11 | −284101.53529 | 4.6836 7.0854 | −0.003 | 0.0017 |
| Our DFT code | r2scan+rvv10 | 500 | Rb2Tl8Mg4Hg2I20 | 38.519 | 6 | −284101.53074 | 4.6531 7.0855 |  |  |
| Our DFT code | r2scan+rvv10 | 500 | Rb2Tl8Mg4Hg2I20 | 38.519 | 6 | −284101.53017 | 4.6838 7.1190 | −0.000 | 0.0027 |
| Our DFT code | r2scan+rvv10 | 500 | Tl16Rb4Mg8Hg4I40 | 38.519 | 8 | −568203.01722 | 4.6576 7.1524 | 0.028 | 0.0233 |
| Our DFT code | r2scan+rvv10 | 500 | Tl16Rb4Mg8Hg4I40 | 38.519 | 8 | −568203.01494 | 4.6565 7.1488 | 0.030 | 0.0217 |
| Our DFT code | r2scan+rvv10 | 500 | Rb4Tl16Mg8Hg4I40 | 38.519 | 8 | −568202.99002 | 4.6771 7.0730 | 0.016 | 0.0056 |
| Our DFT code | r2scan+rvv10 | 500 | Rb4Tl16Mg8Hg4I40 | 38.519 | 3 | −568203.06034 | 4.6838 7.1192 | 0.000 | 0.0028 |
